# Self-consistent phonons for S7: PoGeO3

Its self-consistent runs, the preliminary ones and those for corrections included. Energies and band edges depend on the cutoff and k-points, and different programs and functionals share no zero. A gap that is reported also takes in k-points off these meshes. More runs aren't shown, and the results use them
| Program | Functional | Cutoff (eV) | Cell | Å³/atom | k-points | Energy (eV) | Band edges on its mesh (eV) | Pressure (GPa) | Largest force (eV/Å) |
| --- | --- | --- | --- | --- | --- | --- | --- | --- | --- |
| Our DFT code | r2scan+rvv10 | 500 | Ge4Po4O12 | 13.857 | 16 | −91629.72830 | 10.6922 11.6527 | −0.828 | 0.0752 |
| Our DFT code | r2scan+rvv10 | 500 | Ge12Po12O36 | 13.958 | 12 | −274885.68218 | 10.6667 11.6579 | −1.801 | 3.3807 |
| Our DFT code | r2scan+rvv10 | 500 | Ge12Po12O36 | 13.958 | 12 | −274886.01771 | 10.6730 11.6059 | 0.557 | 3.2814 |
| Our DFT code | r2scan+rvv10 | 500 | Ge12Po12O36 | 13.958 | 12 | −274886.37781 | 10.6717 11.6583 | −1.630 | 2.3995 |
| Our DFT code | r2scan+rvv10 | 500 | Ge12Po12O36 | 13.958 | 12 | −274884.39494 | 10.8907 11.9748 | 2.293 | 3.5663 |
| Our DFT code | r2scan+rvv10 | 500 | Ge12Po12O36 | 13.958 | 12 | −274886.17003 | 10.6898 11.4965 | −0.607 | 2.8642 |
| Our DFT code | r2scan+rvv10 | 500 | Ge12Po12O36 | 13.958 | 12 | −274885.52222 | 10.6647 11.5645 | 0.137 | 3.4876 |
| Our DFT code | r2scan+rvv10 | 500 | Ge12Po12O36 | 13.958 | 12 | −274886.35869 | 10.6006 11.5606 | −0.907 | 3.4832 |
| Our DFT code | r2scan+rvv10 | 500 | Ge12Po12O36 | 13.958 | 12 | −274886.78893 | 10.6690 11.5883 | −0.730 | 2.0226 |
| Our DFT code | r2scan+rvv10 | 500 | Ge12Po12O36 | 13.958 | 12 | −274886.21984 | 10.6555 11.5698 | −1.262 | 2.9693 |
| Our DFT code | r2scan+rvv10 | 500 | Ge12Po12O36 | 13.958 | 12 | −274885.54359 | 10.6338 11.5914 | −0.121 | 2.9580 |
| Our DFT code | r2scan+rvv10 | 500 | Ge12Po12O36 | 13.958 | 12 | −274885.50713 | 10.6425 11.5192 | −1.265 | 3.2571 |
| Our DFT code | r2scan+rvv10 | 500 | Ge12Po12O36 | 13.958 | 12 | −274885.89161 | 10.8232 11.6237 | −0.887 | 2.4059 |
| Our DFT code | r2scan+rvv10 | 500 | Ge12Po12O36 | 13.958 | 12 | −274886.10760 | 10.6804 11.4195 | −0.563 | 2.7527 |
| Our DFT code | r2scan+rvv10 | 500 | Ge12Po12O36 | 13.958 | 12 | −274885.68730 | 10.6567 11.6425 | 0.152 | 2.5487 |
